# Thermal conductivity of the lattice: TiMn2Se4O2, polymorph S27

The nominal charges in TiMn2Se4O2 are Ti +4, Mn +4, Se -2 and O -2.

Thermal conductivity of the lattice of polymorph S27, from three-phonon and isotope scattering in the learned potential (phono3py, relaxation times, with the terms between branches)
| T (K) | Mean over directions (W/(m K)) | Share from coherence between branches |
| --- | --- | --- |
| 100 | 2.97 | 10% |
| 200 | 1.93 | 22% |
| 300 | 1.54 | 31% |
| 600 | 1.08 | 47% |
| 900 | 0.897 | 57% |

At 300 K, in W/(m K)
| Mean | Error bar | Along a | Along b | Along c | Mean with 30 nm grains |
| --- | --- | --- | --- | --- | --- |
| 1.54 | ±0.19 | 2.11 | 2.25 | 0.304 | 1.35 |

Sources of the error bar of S27, added in quadrature
| Source | Arithmetic | Change (W/(m K)) |
| --- | --- | --- |
| Mesh, carried on to an endless one | (1.542 − 1.469)/(∛(400/147) − 1) | 0.184 |
| Range of the constants | 1.500 − 1.469 | 0.031 |

Diffusivity κ/C and effusivity √(κC) of S27, from the mean conductivity and the harmonic heat capacity
| T (K) | κ (W/(m K)) | C (MJ/(m³ K)) | Diffusivity (mm²/s) | Effusivity (W √s/(m² K)) |
| --- | --- | --- | --- | --- |
| 100 | 2.97 | 1.22 | 2.43 | 1910 |
| 300 | 1.54 | 1.93 | 0.800 | 1720 |
| 600 | 1.08 | 2.09 | 0.516 | 1500 |

The modes of S27 at 300 K, with medians weighted by the heat carried as particles
| Median frequency (THz) | Speed (km/s) | Lifetime (ps) | Mean free path (nm) |
| --- | --- | --- | --- |
| 2.2 | 1.87 | 2.5 | 3.1 |

Anharmonicity of S27
| T (K) | Width ÷ frequency, capped at 100%, mean by heat capacity | Heat capacity in overdamped modes | Anharmonic share of the rms force |
| --- | --- | --- | --- |
| 100 | 1.3% | 0.0% | 25% |
| 300 | 4.7% | 0.0% | 38% |
| 600 | 9.5% | 0.0% | 52% |

Limits and warnings
The bar is the mean's alone, and covers the mesh and the range of the third-order constants, but those constants weren't tested against DFT for S27. It doesn't cover the harmonic supercell's size, four-phonon scattering, the shift of frequencies with temperature or defects, which may matter more.
A screw axis or glide plane pairs bands on the zone's faces. Where the mesh has points there, their heat can be counted as coherence, so that share may be too high and the particle part too low. The total is hardly affected, but the figures for grains and free paths rest on the particle part.
The formula for the coherence counts beating within one layer, chain or molecular unit as flow, even where no force joins that unit to the next. So it can overstate the conductivity across weak bonds, and with it the mean, which the bar doesn't cover.
The potential has no spins, so magnetic order, its heat capacity and its coupling to the lattice are left out.
In S27 52% of the rms force at 600 K isn't harmonic, so its values at that temperature and above are rough.
For Ti in S27 45% of the rms force isn't harmonic at 300 K, so that element's motion is rough from there.
No separate long-range electric term is added to the phonons, so the splitting of longitudinal from transverse optical modes is missing at Γ and rough near it.
The values are for a perfect crystal, and assume that the phase survives at each temperature.

Wall time and hardware
The test of anharmonicity, the third-order constants and phono3py's three runs, in the learned potential, for S27 (18 atoms in the cell): 422 s on one H100 and 20 CPU cores, both shared with up to five other calculations.


The mesh misses the longest sound waves, which its part of the bar doesn't cover. In other structures that left the conductivity
  too low as a rule, most of all when cold.